# A search for the first decomposition for S26: Li5H2NO2

Its self-consistent runs, the preliminary ones and those for corrections included. Energies and band edges depend on the cutoff and k-points, and different programs and functionals share no zero
| Program | Functional | Cutoff (eV) | Cell | Å³/atom | k-points | Energy (eV) | Pressure (GPa) | Largest force (eV/Å) |
| --- | --- | --- | --- | --- | --- | --- | --- | --- |
| VASP | r2scan+rvv10 (spin) | 500 | Li2O1 | 7.961 | 16 | −19.90133 |  | 0.0000 |
| VASP | r2scan+rvv10 | 600 | Li2O1 | 7.968 | 10 | −19.90801 | 0.002 | 0.0000 |
| VASP | r2scan+rvv10 | 600 | Li2O1 | 7.968 | 35 | −19.90823 | 0.003 | 0.0000 |
| VASP | r2scan+rvv10 (spin) | 500 | Li4H8N4 | 7.765 | 9 | −88.71265 |  | 0.1082 |
| VASP | r2scan+rvv10 | 600 | Li4H8N4 | 7.695 | 8 | −88.78451 | 0.052 | 0.0145 |
| VASP | r2scan+rvv10 | 600 | Li4H8N4 | 7.695 | 26 | −88.78454 | −0.236 | 0.0152 |
| VASP | r2scan+rvv10 (spin) | 500 | Li2N4 | 9.074 | 16 | −46.04357 |  | 0.8968 |
| VASP | r2scan+rvv10 | 600 | Li2N4 | 9.248 | 20 | −46.09567 | 0.042 | 0.0164 |
| VASP | r2scan+rvv10 | 600 | Li2N4 | 9.248 | 72 | −46.09015 | −0.298 | 0.0311 |
| VASP | r2scan+rvv10 (spin) | 500 | Li8H4N4 | 8.518 | 12 | −91.58602 |  | 0.1526 |
| VASP | r2scan+rvv10 | 600 | Li8H4N4 | 8.175 | 10 | −91.68926 | −0.088 | 0.0238 |
| VASP | r2scan+rvv10 | 600 | Li8H4N4 | 8.175 | 36 | −91.69132 | −0.204 | 0.0159 |
| VASP | r2scan+rvv10 (spin) | 500 | Li2N4 | 9.241 | 16 | −46.03158 |  | 0.8623 |
| VASP | r2scan+rvv10 | 600 | Li2N4 | 9.489 | 20 | −46.06806 | 0.013 | 0.0016 |
| VASP | r2scan+rvv10 | 600 | Li2N4 | 9.489 | 72 | −46.07859 | −0.255 | 0.0041 |
| VASP | r2scan+rvv10 (spin) | 500 | Li16O8 | 7.962 | 12 | −159.20865 |  | 0.0279 |
| VASP | r2scan+rvv10 | 600 | Li16O8 | 7.965 | 8 | −159.26018 | −0.021 | 0.0316 |
| VASP | r2scan+rvv10 | 600 | Li16O8 | 7.965 | 27 | −159.26097 | −0.023 | 0.0314 |
| VASP | r2scan+rvv10 (spin) | 500 | Li30H18N16 | 7.828 | 7 | −364.83280 |  | 0.1128 |
| VASP | r2scan+rvv10 | 600 | Li30H18N16 | 7.771 | 6 | −365.13169 | 0.017 | 0.0231 |
| VASP | r2scan+rvv10 | 600 | Li30H18N16 | 7.771 | 15 | −365.13546 | −0.095 | 0.0229 |
